# The study of a defect for S1: Ga3CoCl6

Its self-consistent runs, the preliminary ones and those for corrections included. Energies and band edges depend on the cutoff and k-points, and different programs and functionals share no zero. A gap that is reported also takes in k-points off these meshes
| Program | Functional | Cutoff (eV) | Cell | Å³/atom | k-points | Energy (eV) | Band edges on its mesh (eV) | Pressure (GPa) | Largest force (eV/Å) |
| --- | --- | --- | --- | --- | --- | --- | --- | --- | --- |
| Our DFT code | r2scan+rvv10 | 500 | Co1Ga3Cl6 | 21.218 | 12 | −23005.64184 | 4.8809 6.9777 | −0.077 | 0.0415 |
| Our DFT code | r2scan+rvv10 | 500 | Co1Ga3Cl6 | 21.204 | 12 | −23005.64199 | 4.8862 6.9909 | 0.003 | 0.0071 |
| Our DFT code | r2scan+rvv10 | 500 | Co1Ga3Cl6 | 21.204 | 34 | −23005.64203 | 4.9080 6.9688 | 0.003 | 0.0071 |
| Our DFT code | r2scan (the frozen core as stored) | 500 | Co1Ga3Cl6 | 21.204 | 12 | −23013.85934 | 4.8939 7.0024 | 0.903 | 0.0291 |
| Our DFT code | r2scan (the frozen core as stored) | 500 | Co1Ga3Cl6 | 21.204 | 34 | −23013.85938 | 4.9153 6.9805 | 0.903 | 0.0291 |
| Our DFT code | r2scan (the frozen core as stored) | 500 | Co1Ga3Cl6 | 21.204 | 34 | −23013.85938 | 4.9153 6.9805 |  |  |
| Our DFT code | hse06 (the frozen core as stored) | 500 | Co1Ga3Cl6 | 21.204 | 12 | −22964.41512 | 4.1080 7.4999 |  |  |
| Our DFT code | r2scan (the frozen core as stored) | 500 | Co1Ga3Cl6 | 21.204 | 19 | −23013.85936 | 4.9092 7.0099 | 0.903 | 0.0291 |
| VASP | r2scan | 420 | Co1Ga3Cl6 | 21.204 | 19 | −94.08043 |  | 0.721 | 0.0273 |
| VASP | r2scan+rvv10 | 420 | Co1Ga3Cl6 | 21.204 | 19 | −91.44936 |  | −0.176 | 0.0210 |
| Our DFT code | r2scan | 500 | Co1Ga3Cl6 | 21.204 | 12 | −23013.86236 | 4.9004 7.0100 | 0.932 | 0.0261 |
| Our DFT code | r2scan | 500 | Co1Ga3Cl6 | 21.204 | 34 | −23013.86241 | 4.9219 6.9880 | 0.932 | 0.0261 |
| Our DFT code | r2scan | 500 | Co1Ga3Cl6 | 21.204 | 12 | −23013.86236 | 4.9004 7.0100 |  |  |
| Our DFT code | r2scan | 500 | Co1Ga3Cl6 | 21.204 | 19 | −23013.86238 | 4.9157 7.0174 |  |  |
| VASP | r2scan+rvv10 (spin) | 420 | Co2 | 10.612 | 198 | −26.01937 |  | −2.721 | 0.0000 |
| VASP | r2scan+rvv10 | 420 | Ga4 | 19.199 | 120 | −44.13545 |  | −1.199 | 0.0065 |
| VASP | r2scan+rvv10 (spin) | 420 | O2 | 764.940 | 1 | −11.34130 |  | −0.025 | 1.5171 |
| Our DFT code | r2scan+rvv10 (spin) | 500 | Ga2Cl4 | 33.356 | 26 | −11916.65115 | −0.1235 3.7615 | −0.588 | 0.0871 |
| Our DFT code | r2scan+rvv10 | 500 | Ga2Cl4 | 26.159 | 19 | −11916.90236 | 1.7986 5.6403 | −0.012 | 0.0169 |
| Our DFT code | r2scan+rvv10 | 500 | Ga2Cl4 | 26.079 | 23 | −11916.90303 | 1.8042 5.7314 | −0.008 | 0.0095 |
| Our DFT code | r2scan+rvv10 | 500 | Ga2Cl4 | 26.079 | 127 | −11916.90329 | 1.8493 5.6545 | −0.009 | 0.0094 |
| Our DFT code | r2scan+rvv10 (spin) | 500 | Ga1Co1 | 11.534 | 28 | −8920.13918 |  | −0.843 | 0.0000 |
| Our DFT code | r2scan+rvv10 (spin) | 500 | Ga1Co1 | 11.468 | 70 | −8920.13181 |  | 0.001 | 0.0000 |
| Our DFT code | r2scan+rvv10 | 420 | Ga1Co1 | 11.468 | 110 | −8920.10959 |  | −1.205 | 0.0000 |
| Our DFT code | r2scan+rvv10 (spin) | 420 | Ga1Co1 | 11.468 | 110 | −8920.12429 |  | 0.123 | 0.0000 |
| Our DFT code | r2scan+rvv10 (spin) | 420 | Ga2Co2 | 11.468 | 56 | −17840.21717 |  | −1.262 | 0.0000 |
| Our DFT code | r2scan+rvv10 (spin) | 420 | Ga1Co1 | 11.468 | 112 | −8920.12599 |  | −0.006 | 0.0000 |
| Our DFT code | r2scan+rvv10 (spin) | 420 | Ga2Co2 | 11.468 | 175 | −17840.31564 |  | 0.679 | 0.0000 |
| Our DFT code | r2scan+rvv10 (spin) | 420 | Ga1Co1 | 11.468 | 140 | −8920.12529 |  | 0.173 | 0.0000 |
| Our DFT code | r2scan+rvv10 (spin) | 420 | Ga2Co2 | 11.468 | 150 | −17840.29085 |  | 0.983 | 0.0000 |
| Our DFT code | r2scan+rvv10 (spin) | 420 | Ga4Co4 | 11.468 | 98 | −35680.43563 |  | −1.270 | 0.0000 |
| Our DFT code | r2scan+rvv10 (spin) | 500 | Ga2Co2 | 11.523 | 40 | −17840.33181 |  | 0.110 | 0.0000 |
| Our DFT code | r2scan+rvv10 (spin) | 500 | Ga2Co2 | 11.523 | 400 | −17840.33892 |  | 0.045 | 0.0000 |
| Our DFT code | r2scan+rvv10 (spin) | 500 | Ga4Co2Cl16 | 29.032 | 8 | −42770.47238 | 0.8080 2.5651 | −0.740 | 0.1157 |
| Our DFT code | r2scan+rvv10 (spin) | 500 | Ga4Co2Cl16 | 24.661 | 7 | −42770.84629 | 2.3510 4.0778 | 0.019 | 0.0118 |
| Our DFT code | r2scan+rvv10 | 420 | Ga4Co2Cl16 | 24.661 | 7 | −42767.42458 |  | −1.517 | 0.5886 |
| Our DFT code | r2scan+rvv10 (spin) | 420 | Ga4Co2Cl16 | 24.661 | 7 | −42770.80958 | 2.3519 4.0783 | 0.019 | 0.0115 |
| Our DFT code | r2scan+rvv10 (spin) | 420 | Ga4Co2Cl16 | 24.661 | 7 | −42770.81079 | 2.2684 4.0989 | 0.017 | 0.0113 |
| Our DFT code | r2scan+rvv10 (spin) | 500 | Ga4Co2Cl16 | 24.661 | 24 | −42770.84786 | 2.2660 4.0979 | 0.017 | 0.0116 |
| Our DFT code | r2scan+rvv10 (spin) | 420 | Ga4Co2Cl16 | 29.032 | 13 | −42770.43511 | 0.8104 2.5658 | −0.739 | 0.1162 |
| Our DFT code | r2scan+rvv10 (spin) | 420 | Ga4Co2Cl16 | 29.032 | 13 | −42770.43591 | 0.7323 2.5919 | −0.740 | 0.1167 |
| Our DFT code | r2scan+rvv10 (spin) | 500 | Ga4Cl12 | 29.796 | 10 | −28171.55034 | −0.3748 4.3876 | −0.712 | 0.0875 |
| Our DFT code | r2scan+rvv10 | 500 | Ga4Cl12 | 26.620 | 6 | −28171.70694 | 0.7089 5.3470 | −0.053 | 0.0241 |
| Our DFT code | r2scan+rvv10 | 500 | Ga4Cl12 | 26.452 | 8 | −28171.70876 | 0.7711 5.4057 | −0.010 | 0.0065 |
| Our DFT code | r2scan+rvv10 | 500 | Ga4Cl12 | 26.452 | 33 | −28171.70930 | 0.7877 5.4056 | −0.011 | 0.0062 |
| Our DFT code | r2scan+rvv10 (spin) | 500 | Ga4O6 | 10.505 | 33 | −18571.70011 | 7.6781 10.6614 | −1.613 | 0.0709 |
| Our DFT code | r2scan+rvv10 | 500 | Ga4O6 | 10.412 | 23 | −18571.70511 | 7.8055 10.8623 | 0.133 | 0.0242 |
| Our DFT code | r2scan+rvv10 | 500 | Ga4O6 | 10.412 | 112 | −18571.70593 | 7.7972 10.8622 | 0.139 | 0.0243 |

Its other runs
| Program | Run | Functional | Cutoff or basis | Atoms | k-mesh | Charge | Energy (eV) | Levels round the gap (eV) |
| --- | --- | --- | --- | --- | --- | --- | --- | --- |
| VASP | supercell | pbesol | 300 eV | 50 | one point |  | −193.40820 | 2.043 2.057 3.710 3.761 |
| VASP | supercell | pbesol | 300 eV | 50 | one point | -1 | −194.22746 | 2.078 2.111 3.554 3.607 |
| VASP | supercell | pbesol | 300 eV | 50 | one point | -1 | −193.37013 | 2.568 2.670 3.523 3.626 |
| VASP | supercell | pbesol | 300 eV | 50 | one point | +1 | −197.94218 | 1.707 1.713 1.722 3.451 |
| VASP | supercell | pbesol | 300 eV | 50 | one point | +1 | −197.94179 | 1.707 1.713 1.722 3.451 |
| VASP | supercell | pbesol | 300 eV | 50 | one point | +1 | −196.97999 | 2.020 2.028 2.800 3.506 |
| VASP | supercell | pbesol | 300 eV | 50 | one point | +1 | −198.17883 | 1.706 1.739 3.343 3.405; 1.857 1.898 1.921 1.946 |
| VASP | supercell | pbesol | 300 eV | 50 | one point | +3 | −201.18948 | 1.516 1.536 1.546 1.554 |
| VASP | supercell | pbesol | 300 eV | 50 | one point | +3 | −201.17947 | 1.521 1.539 1.555 1.563 |
| VASP | supercell | pbesol | 300 eV | 50 | one point | +3 | −200.65758 | 1.695 1.703 1.713 2.897 |
| VASP | supercell | pbesol | 300 eV | 50 | one point |  | −196.25402 | 1.804 1.826 3.485 3.534; 1.911 1.948 1.984 3.574 |
| VASP | supercell | pbesol | 300 eV | 50 | one point |  | −196.25624 | 1.823 1.848 3.482 3.532; 1.907 1.928 1.988 3.581 |
| VASP | supercell | pbesol | 300 eV | 50 | one point | +2 | −200.03866 | 1.774 1.831 1.893 3.273; 1.750 1.829 1.890 1.926 |
| VASP | supercell | pbesol | 300 eV | 50 | one point | +2 | −200.04683 | 1.751 1.827 1.886 3.259; 1.792 1.850 1.908 1.937 |
| VASP | supercell | pbesol | 300 eV | 50 | one point | +2 | −200.06616 | 1.574 1.587 3.240 3.286; 1.822 1.847 1.890 1.914 |
| VASP | supercell | pbesol | 300 eV | 50 | one point | +2 | −198.87576 | 1.564 2.772 3.217 3.327; 1.840 1.852 1.886 1.956 |
| VASP | supercell | r2scan+rvv10 | 420 eV | 50 | one point |  | −457.29454 | 2.509 2.521 4.649 4.697 |
| VASP | supercell | r2scan+rvv10 | 420 eV | 50 | one point | -1 | −454.09115 | 2.547 2.580 4.481 4.533 |
| VASP | supercell | r2scan+rvv10 | 420 eV | 50 | one point | +1 | −459.91988 | 2.440 2.446 3.852 3.983; 2.441 2.448 3.335 3.481 |
| VASP | supercell | r2scan+rvv10 | 420 eV | 50 | one point | +3 | −463.00373 | 2.011 2.027 2.045 2.095 |
| VASP | supercell | r2scan+rvv10 | 420 eV | 50 | one point |  | −457.02285 | 2.394 2.435 4.108 4.254; 2.410 2.454 3.457 4.374 |
| VASP | supercell | r2scan+rvv10 | 420 eV | 50 | one point | +2 | −462.70731 | 2.436 2.446 3.793 3.869; 2.438 2.451 3.298 3.469 |
| VASP | supercell | pbesol | 300 eV | 50 | one point |  | −193.40783 | 2.042 2.055 3.710 3.761 |
| VASP | supercell | r2scan+rvv10 | 420 eV | 50 | one point | -1 | −453.73705 | 3.006 3.116 4.382 4.436 |
